# Searches of neighbouring compositions: SrEuCdSe3O9

DFT here is VASP in r²SCAN+rVV10. “The potential” is a learned interatomic potential.

Sr2CdSe3O9, as DFT relaxed it:
P-1; a 6.611, b 6.894, c 10.214, α 84.0, β 73.0, γ 78.0
Sr 2i 0.205 0.705 0.466
Sr 2i 0.789 0.939 0.199
Cd 2i 0.830 0.630 0.856
Se 2i 0.334 0.849 0.117
Se 2i 0.635 0.457 0.213
Se 2i 0.336 0.193 0.446
O 2i 0.832 0.947 0.932
O 2i 0.794 0.591 0.092
O 2i 0.159 0.366 0.380
O 2i 0.148 0.700 0.195
O 2i 0.554 0.304 0.126
O 2i 0.377 0.927 0.257
O 2i 0.829 0.294 0.269
O 2i 0.833 0.946 0.446
O 2i 0.621 0.667 0.441
Sr has 9 O at 2.57–3.02 Å; Cd has 7 O at 2.34–2.79 Å; Se has 3 O at 1.70–1.72 Å.

The relaxation of Sr2CdSe3O9 on the coarser k-mesh, printed by the script:
step   energy/eV  volume/Å³  force/(eV/Å)  pressure/GPa  cycles
   1  -359.61563    433.116        0.7133          1.93      11
   2   -359.5849    441.828        0.7063         0.763      11
   3  -359.67153    434.327        0.0789        -0.131      12
   4  -359.67343    434.969         0.096        -0.117      17
   5  -359.67635    434.865        0.0357         0.005      16

VASP's OSZICAR for Sr2CdSe3O9, on the final 4×4×3 k-mesh:
       N       E                     dE             d eps       ncg     rms          rms(c)
DAV:   1    -0.359712758554E+03   -0.35971E+03   -0.48472E+00 10288   0.160E+01    0.188E+01
DAV:   2    -0.359701542536E+03    0.11216E-01   -0.76500E-01 10496   0.586E+00    0.118E+01
DAV:   3    -0.359678547106E+03    0.22995E-01   -0.14320E-01 11672   0.369E+00    0.169E+00
DAV:   4    -0.359677028125E+03    0.15190E-02   -0.58372E-02 11024   0.168E+00    0.922E-01
DAV:   5    -0.359676058327E+03    0.96980E-03   -0.18064E-02 10992   0.572E-01    0.315E-01
DAV:   6    -0.359675630350E+03    0.42798E-03   -0.26260E-03 12400   0.355E-01    0.226E-01
DAV:   7    -0.359675541478E+03    0.88872E-04   -0.77506E-04 12376   0.179E-01    0.108E-01
DAV:   8    -0.359675536859E+03    0.46195E-05   -0.25989E-04 10616   0.123E-01    0.579E-02
DAV:   9    -0.359675536470E+03    0.38821E-06   -0.84822E-05 10072   0.370E-02
   1 F= -.35967554E+03 E0= -.35967554E+03  d E =-.573609E-25

EuSeO3, as DFT relaxed it:
P1; a 5.564, b 6.944, c 9.232, α 95.7, β 102.1, γ 111.7
Eu 0.548 0.484 0.688
Eu 0.463 0.549 0.294
Eu 0.849 0.233 0.415
Eu 0.163 0.804 0.561
Se 0.907 0.095 0.758
Se 0.066 0.922 0.216
Se 0.226 0.689 0.937
Se 0.602 0.178 0.039
O 0.182 0.188 0.265
O 0.869 0.869 0.343
O 0.875 0.840 0.723
O 0.132 0.182 0.649
O 0.398 0.567 0.034
O 0.255 0.527 0.485
O 0.930 0.484 0.849
O 0.749 0.503 0.495
O 0.630 0.092 0.630
O 0.378 0.736 0.793
O 0.329 0.876 0.315
O 0.740 0.384 0.198
Eu has 6 or 7 O at 2.25–2.65 Å; Se has 1 or 3 O at 1.68–1.75 Å.

The relaxation of EuSeO3 on the coarser k-mesh, printed by the script:
step   energy/eV  volume/Å³  force/(eV/Å)  pressure/GPa  cycles
   1  -322.97572    312.758        0.6365         1.956       5
   2  -322.82567    312.758        0.5955         1.763     165
   3  -322.95575    306.536        0.5766         2.998       5
   4  -323.04065    315.252        0.4546         0.937      50
   5  -323.11533     315.01        0.4954         0.091      38
   6  -323.09769    315.578        1.2057         0.426      33
   7  -323.15159    316.415        0.7018        -0.589      36
   8  -323.22878    319.425        0.6111        -2.032      20
   9  -322.95826    316.189        4.6003         1.848      45
  10  -323.25042    313.526        0.4018         0.707      46
  11  -323.28527     314.97        0.3211          0.23      29
  12  -323.32182     316.08        0.3237          0.07      48
  13   -323.2755    318.326          2.19         0.049      34
  14  -323.35824     316.67        0.3304          0.14      27
  15  -323.35111    319.577         0.819         0.138      31
  16  -323.37849    318.303        0.5471        -0.429      36
  17  -323.37141    318.927        1.1402         0.615      34
  18  -323.39957    318.429        0.3156        -0.009      27
  19  -323.40569    317.618          0.45         0.262      27
  20  -323.41603    317.322        0.2831         0.116      26
  21  -323.42076    317.063        0.0916         -0.14      26
  22  -323.42429    316.282        0.1641        -0.172      27
  23  -323.42666    315.628        0.1066         0.026      25
  24  -323.42797     315.76         0.067        -0.031      27
  25  -323.42901     315.59        0.0617         0.065      26
  26  -323.42917    315.726        0.0404         0.014      29
  27  -323.42945    315.848        0.0159         0.079      26
  28  -323.42947     316.24        0.0286         0.091      28
  29  -323.42931    316.739        0.0238        -0.059      27
  30  -323.42955    316.526        0.0086         0.185      28
  31  -323.42946     316.75        0.0099         0.118      27
  32  -323.42917    317.106        0.0065         0.096      27
  33  -323.42768    318.717        0.0294        -0.284      27
  34  -323.42909    317.569        0.0099        -0.135      25
  35  -323.42912    317.325        0.0051         0.169      28
  36  -323.42557    319.945        0.0382         -0.32      27
  37  -323.42848    318.225        0.0104        -0.187      26
  38  -323.42893    317.771         0.004        -0.075      29

VASP's OSZICAR for EuSeO3, on the final 7×5×4 k-mesh:
       N       E                     dE             d eps       ncg     rms          rms(c)
DAV:   1    -0.323466289127E+03   -0.32347E+03   -0.78309E-04 66950   0.680E-02    0.302E-01
DAV:   2    -0.323466304653E+03   -0.15526E-04   -0.23600E-03 50360   0.214E-01    0.336E-01
DAV:   3    -0.323466205821E+03    0.98832E-04   -0.58242E-04 43870   0.117E-01    0.124E-01
DAV:   4    -0.323466217572E+03   -0.11750E-04   -0.15373E-05 31500   0.233E-02    0.114E-01
DAV:   5    -0.323466220052E+03   -0.24807E-05   -0.17595E-05 23510   0.231E-02
   1 F= -.32346622E+03 E0= -.32343391E+03  d E =-.646285E-01  mag=    24.0000

SrEuSe2O6, as DFT relaxed it:
Pmn21; a 5.397, b 12.294, c 4.429, α 90.0, β 90.0, γ 90.0
Sr 2a 0.000 0.399 0.963
Eu 2a 0.000 0.899 0.541
Se 2a 0.000 0.675 0.993
Se 2a 0.000 0.171 0.504
O 4b 0.242 0.082 0.544
O 2a 0.000 0.697 0.374
O 2a 0.000 0.190 0.121
O 4b 0.258 0.414 0.457
Sr has 9 O at 2.60–2.97 Å; Eu has 9 O at 2.59–2.93 Å; Se has 3 O at 1.71 Å.

The relaxation of SrEuSe2O6 on the coarser k-mesh, printed by the script:
step   energy/eV  volume/Å³  force/(eV/Å)  pressure/GPa  cycles
   1  -284.34924    298.951        1.1597         1.438      25
   2  -284.35239    293.004        1.1287         2.417      24
   3  -284.45201    294.991        0.1928         0.058      23
   4  -284.45353    293.413        0.0286         0.195      25
   5  -284.45449    293.916        0.0211        -0.015      25
   6  -284.45494    294.086        0.0039        -0.083      26
   7  -284.45442    293.697        0.0127         0.253      30
   8  -284.45468     293.94        0.0017        -0.065      29
   9  -284.45414    293.463         0.009         0.307      30
  10   -284.4546    293.822        0.0026         0.064      28

VASP's OSZICAR for SrEuSe2O6, on the final 5×4×2 k-mesh:
       N       E                     dE             d eps       ncg     rms          rms(c)
DAV:   1     0.235696986842E+04    0.23570E+04   -0.71289E+04  7776   0.186E+03
DAV:   2     0.170402239985E+03   -0.21866E+04   -0.19583E+04 10520   0.768E+02
DAV:   3    -0.299827267046E+03   -0.47023E+03   -0.44227E+03 10892   0.327E+02
DAV:   4    -0.343834433976E+03   -0.44007E+02   -0.43048E+02 11872   0.106E+02
DAV:   5    -0.345877868829E+03   -0.20434E+01   -0.20128E+01 12888   0.258E+01
DAV:   6    -0.346011123606E+03   -0.13325E+00   -0.13232E+00 13968   0.551E+00    0.547E+01
DAV:   7    -0.288293804938E+03    0.57717E+02   -0.17997E+01 11448   0.196E+01    0.337E+01
DAV:   8    -0.283778422313E+03    0.45154E+01   -0.34263E+01 12072   0.270E+01    0.301E+01
DAV:   9    -0.284367846704E+03   -0.58942E+00   -0.30777E+00 11984   0.634E+00    0.293E+01
DAV:  10    -0.284385100154E+03   -0.17253E-01   -0.37101E-01 13952   0.305E+00    0.235E+01
DAV:  11    -0.284438984090E+03   -0.53884E-01   -0.64130E-01 12072   0.593E+00    0.141E+01
DAV:  12    -0.284462521354E+03   -0.23537E-01   -0.25550E-01 13032   0.240E+00    0.886E+00
DAV:  13    -0.284447342576E+03    0.15179E-01   -0.16307E-01 13104   0.205E+00    0.313E+00
DAV:  14    -0.284454871428E+03   -0.75289E-02   -0.35710E-02 13688   0.813E-01    0.186E+00
DAV:  15    -0.284457808504E+03   -0.29371E-02   -0.11015E-02 14836   0.584E-01    0.876E-01
DAV:  16    -0.284459751598E+03   -0.19431E-02   -0.70029E-03 13032   0.504E-01    0.982E-01
DAV:  17    -0.284459793122E+03   -0.41524E-04   -0.33564E-03 13864   0.295E-01    0.433E-01
DAV:  18    -0.284459828080E+03   -0.34958E-04   -0.98831E-04 14856   0.162E-01    0.343E-01
DAV:  19    -0.284459848429E+03   -0.20348E-04   -0.55618E-04 14508   0.126E-01    0.104E-01
DAV:  20    -0.284459859031E+03   -0.10603E-04   -0.21516E-04 14232   0.639E-02    0.688E-02
DAV:  21    -0.284459861810E+03   -0.27785E-05   -0.75236E-05 10952   0.352E-02    0.478E-02
DAV:  22    -0.284459860843E+03    0.96698E-06   -0.33946E-05  8488   0.250E-02
   1 F= -.28445986E+03 E0= -.28445986E+03  d E =-.527834E-06  mag=    14.0000

EuCdSe2O6, as DFT relaxed it:
P1; a 6.540, b 6.732, c 6.735, α 82.7, β 85.1, γ 74.3
Eu 0.422 0.596 0.813
Eu 0.496 0.343 0.322
Cd 0.066 0.136 0.625
Cd 0.028 0.890 0.190
Se 0.964 0.382 0.071
Se 0.508 0.851 0.275
Se 0.982 0.638 0.564
Se 0.600 0.068 0.846
O 0.718 0.535 0.015
O 0.205 0.423 0.591
O 0.278 0.628 0.130
O 0.281 0.031 0.346
O 0.060 0.797 0.709
O 0.694 0.972 0.336
O 0.417 0.968 0.760
O 0.532 0.651 0.461
O 0.656 0.244 0.654
O 0.447 0.248 0.993
O 0.896 0.302 0.313
O 0.971 0.161 0.959
Eu has 7 or 9 O at 2.27–2.81 Å; Cd has 4 or 7 O at 2.11–2.58 Å; Se has 2 or 3 O at 1.70–1.76 Å.

The relaxation of EuCdSe2O6 on the coarser k-mesh, printed by the script:
step   energy/eV  volume/Å³  force/(eV/Å)  pressure/GPa  cycles
   1  -274.61729      283.1        0.6992         2.372       5
   2  -274.61299    277.456        0.6416         3.241      30
   3   -274.6173      283.1        0.6994         2.365       5
   4  -274.61296    277.456        0.6413         3.297      25
   5  -274.77156    283.638        0.1857         0.461      58
   6  -274.77433    281.537        0.4038         0.109      38
   7  -274.78348     282.84        0.1974         0.091      24
   8  -274.80058    282.751        0.1259         0.014      24
   9  -274.80106    282.512        0.0535         0.116      24
  10  -274.80185    282.768         0.044         0.111      22
  11  -274.80233     282.84        0.0481         0.005      23
  12   -274.8023    282.465        0.0243         0.098      22
  13  -274.80266     282.71        0.0095         0.138      22

VASP's OSZICAR for EuCdSe2O6, on the final 4×4×4 k-mesh:
       N       E                     dE             d eps       ncg     rms          rms(c)
DAV:   1    -0.274803473686E+03   -0.27480E+03   -0.10498E-03 29340   0.674E-02    0.226E-01
DAV:   2    -0.274803474443E+03   -0.75738E-06   -0.16794E-03 24990   0.131E-01    0.263E-01
DAV:   3    -0.274803418055E+03    0.56388E-04   -0.55734E-04 20010   0.808E-02    0.577E-02
DAV:   4    -0.274803427812E+03   -0.97574E-05   -0.14454E-05 15990   0.210E-02    0.423E-02
DAV:   5    -0.274803428372E+03   -0.55971E-06   -0.52464E-06 13100   0.131E-02
   1 F= -.27480343E+03 E0= -.27480278E+03  d E =-.129181E-02  mag=    12.0000

Se, as DFT relaxed it:
P3221; a 4.321, b 4.321, c 5.025, α 90.0, β 90.0, γ 120.0
Se 3b 0.227 0.000 0.167
Se has 2 neighbours at 2.39 Å.

The relaxation of Se on the coarser k-mesh, printed by the script:
step  energy/eV  volume/Å³  force/(eV/Å)  pressure/GPa  cycles
   1  -42.43173     93.942        0.1435        -0.918       8
   2  -42.44611     92.073        0.1413        -0.785      10
   3  -42.48799      84.55        0.1591        -0.016      11
   4  -42.49432     79.294        0.0917         0.729      10
   5   -42.4967     81.234        0.0034         0.011      10

VASP's OSZICAR for Se, on the final 9×9×7 k-mesh:
       N       E                     dE             d eps       ncg     rms          rms(c)
DAV:   1    -0.424946337208E+02   -0.42495E+02   -0.27271E-01  3408   0.328E+00    0.180E-01
DAV:   2    -0.424967003048E+02   -0.20666E-02   -0.12193E-02  4392   0.531E-01    0.134E-01
DAV:   3    -0.424969754998E+02   -0.27519E-03   -0.60972E-04  3792   0.162E-01    0.247E-02
DAV:   4    -0.424969859569E+02   -0.10457E-04   -0.82491E-05  4392   0.472E-02    0.141E-02
DAV:   5    -0.424969899568E+02   -0.39999E-05   -0.12742E-05  3912   0.255E-02    0.354E-03
DAV:   6    -0.424969902246E+02   -0.26774E-06   -0.15070E-06  3768   0.547E-03
   1 F= -.42496990E+02 E0= -.42496990E+02  d E =-.401412E-13

CdSe, as DFT relaxed it:
F-43m; a 6.104, b 6.104, c 6.104, α 90.0, β 90.0, γ 90.0
Cd 4a 0.000 0.000 0.000
Se 4d 0.250 0.250 0.750
Cd has 4 neighbours at 2.64 Å; Se has 4 neighbours at 2.64 Å.

The relaxation of CdSe on the coarser k-mesh, printed by the script:
step  energy/eV  volume/Å³  force/(eV/Å)  pressure/GPa  cycles
   1  -35.35162     57.631             0         -0.71       8
   2    -35.353     56.486             0         0.352      11
   3  -35.35338     56.849             0         0.007      11

VASP's OSZICAR for CdSe, on the final 7×7×7 k-mesh:
       N       E                     dE             d eps       ncg     rms          rms(c)
DAV:   1    -0.353665439253E+02   -0.35367E+02   -0.39418E-01  1376   0.248E+00    0.122E+00
DAV:   2    -0.353628389747E+02    0.37050E-02   -0.16784E-02  2144   0.635E-01    0.513E-01
DAV:   3    -0.353632267387E+02   -0.38776E-03   -0.35131E-03  1472   0.253E-01    0.822E-02
DAV:   4    -0.353634066558E+02   -0.17992E-03   -0.24172E-04  1824   0.689E-02    0.192E-02
DAV:   5    -0.353634075903E+02   -0.93445E-06   -0.38317E-05  1520   0.222E-02    0.122E-02
DAV:   6    -0.353634089449E+02   -0.13546E-05   -0.96029E-07  1776   0.437E-03    0.710E-03
DAV:   7    -0.353634104597E+02   -0.15149E-05   -0.28324E-07  1632   0.259E-03    0.316E-04
DAV:   8    -0.353634103371E+02    0.12265E-06   -0.16654E-08  1088   0.497E-04
   1 F= -.35363410E+02 E0= -.35363410E+02  d E =-.124606E-17

The lowest states of the two searches for Sr2CdSe3O9, in the potential:
group  atoms  Å³/atom  meV/atom
P-1       30    14.44       0.0
P-1       30    14.44       0.0
P-1       30    14.45       3.8
P-1       30    14.45       3.8
P-1       30    14.36       5.2
P-1       30    14.36       5.2
P1        30    14.54       6.9
P1        15    14.53       7.6
P-1       30    14.43       7.9
P-1       30    14.43       7.9
P1        15    14.60       8.5
P1        15    15.23       8.7

The lowest of them:
P-1; a 6.605, b 6.873, c 10.198, α 84.0, β 73.0, γ 78.4
Sr 2i 0.205 0.704 0.467
Sr 2i 0.790 0.939 0.199
Cd 2i 0.827 0.632 0.855
Se 2i 0.332 0.850 0.118
Se 2i 0.636 0.457 0.212
Se 2i 0.335 0.193 0.447
O 2i 0.833 0.948 0.930
O 2i 0.790 0.594 0.090
O 2i 0.162 0.364 0.380
O 2i 0.149 0.698 0.193
O 2i 0.555 0.301 0.128
O 2i 0.375 0.924 0.258
O 2i 0.831 0.298 0.266
O 2i 0.834 0.945 0.445
O 2i 0.619 0.669 0.441
Sr has 9 O at 2.57–3.02 Å; Cd has 6 O at 2.32–2.43 Å; Se has 3 O at 1.68–1.71 Å.

The lowest states of the two searches for SrEuSe2O6, in the potential:
group  atoms  Å³/atom  meV/atom
Pmn21     20    14.95       0.0
P1        60    15.01       0.1
P1        60    15.01       0.1
P1        30    14.95       0.4
P1        30    14.94       0.4
P1        60    15.02       0.4
P1        60    15.01       0.5
P1        60    15.01       0.5
P21       20    15.02       0.5
P21       20    15.02       0.5
P-1       20    14.95       0.6
P21/m     20    14.95       0.8

The lowest of them:
Pmn21; a 5.435, b 12.411, c 4.432, α 90.0, β 90.0, γ 90.0
Sr 2a 0.000 0.400 0.968
Eu 2a 0.000 0.900 0.533
Se 2a 0.000 0.672 0.999
Se 2a 0.000 0.171 0.501
O 4b 0.240 0.085 0.537
O 2a 0.000 0.695 0.374
O 2a 0.000 0.194 0.125
O 4b 0.260 0.414 0.463
Sr has 9 O at 2.61–2.99 Å; Eu has 9 O at 2.62–2.99 Å; Se has 3 O at 1.69 Å.

The lowest states of the two searches for EuCdSe2O6, in the potential:
group  atoms  Å³/atom  meV/atom
P1        20    14.15       0.0
P21       20    14.75       3.9
P21       20    15.16       6.4
Cmc21     20    15.48       6.8
Cmc21     20    15.48       6.8
P1        20    14.81       7.8
Cc        20    15.56       9.2
Cc        20    15.56       9.2
P-1       20    14.32       9.2
Pc        20    14.60       9.9
P1        40    14.07      13.3
P-1       20    14.78      14.0

The lowest of them:
P1; a 6.627, b 6.682, c 6.737, α 85.7, β 73.5, γ 82.1
Eu 0.591 0.809 0.416
Eu 0.350 0.317 0.495
Cd 0.137 0.630 0.091
Cd 0.884 0.203 0.036
Se 0.381 0.078 0.946
Se 0.860 0.272 0.504
Se 0.650 0.564 0.987
Se 0.067 0.842 0.601
O 0.520 0.023 0.700
O 0.429 0.582 0.213
O 0.622 0.122 0.286
O 0.040 0.342 0.283
O 0.803 0.716 0.075
O 0.978 0.331 0.683
O 0.958 0.761 0.428
O 0.653 0.457 0.529
O 0.255 0.652 0.634
O 0.241 0.992 0.447
O 0.288 0.318 0.890
O 0.158 0.961 0.976
Eu has 8 O at 2.22–2.63 Å; Cd has 4 or 6 O at 2.14–2.50 Å; Se has 2 or 3 O at 1.69–1.79 Å.

The lowest states of the two searches for EuSeO3, in the potential:
group  atoms  Å³/atom  meV/atom
P1        20    15.64       0.0
P1        20    15.10       7.8
P1        60    15.29      10.7
P1        40    15.27      11.8
P1        40    15.39      12.0
P1        20    14.56      12.1
C2/c      20    14.70      26.3
P-1       30    14.92      38.5
P1        30    15.68      40.8
P1        20    15.00      42.4
P1        30    15.01      46.2
P1        30    14.85      52.1

The lowest of them:
P1; a 5.508, b 6.750, c 9.276, α 92.0, β 100.7, γ 111.7
Eu 0.544 0.462 0.677
Eu 0.518 0.593 0.300
Eu 0.874 0.222 0.410
Eu 0.156 0.799 0.545
Se 0.882 0.070 0.755
Se 0.183 0.992 0.191
Se 0.185 0.667 0.922
Se 0.534 0.160 0.058
O 0.190 0.228 0.261
O 0.884 0.887 0.375
O 0.857 0.817 0.710
O 0.126 0.184 0.658
O 0.360 0.572 0.047
O 0.276 0.532 0.478
O 0.895 0.455 0.858
O 0.765 0.491 0.497
O 0.620 0.089 0.634
O 0.340 0.685 0.777
O 0.386 0.929 0.331
O 0.715 0.369 0.203
Eu has 6 to 8 O at 2.21–2.71 Å; Se has 1 to 3 O at 1.66–1.77 Å; Se–Se contacts of 2.44 Å.
